# Charges and bonding: NaLi6Cr8CuO28, polymorph S38

Calculated with VASP (r²SCAN+rVV10, r²SCAN and HSE06).

The nominal charges in NaLi6Cr8CuO28 are Na +1, Li +1, Cr +6, Cu +1 and O -2.

Charges and bonding of NaLi6Cr8CuO28 in polymorph S38
Structure: S38 (P1), 44 atoms
Method: Bader basins of the density in r²SCAN with rVV10, by critic2

Bader charges (e) and basin volumes (Å³), as each element's mean (± is the change with lighter settings and to HSE06, and at least 0.01)
Na: +0.90 ± 0.01, nominal charge +1, volume 8.8
Li: +0.92 ± 0.01, nominal charge +1, volume 3.3
Cr: +2.16 ± 0.05, nominal charge +6, volume 7.3, sites from +2.14 to +2.16
Cu: +1.18 ± 0.10, nominal charge +1, volume 9.2
O: -0.89 ± 0.01, nominal charge -2, volume 15.8, sites from -1.03 to -0.77
Nominal charges are assumed with the formula, for every polymorph alike, and need not be this structure's oxidation states

Hirshfeld charges (e), as each element's mean
Na +0.25, Li +0.17, Cr +0.76, Cu +0.43, O -0.28

Least density on the line between neighbours (e/Å³), as a mean, with their mean distance and the ELF there
Cr–O: 1.59 at 1.65 Å, ELF 0.35
Cu–O: 0.47 at 2.06 Å, ELF 0.15
Li–O: 0.12 at 2.09 Å, ELF 0.01
Na–O: 0.11 at 2.42 Å, ELF 0.02

Range of the smooth density's electrostatic energy at the nuclei, among each element's sites (eV; not core levels: no exchange, correlation or one-centre terms)
Na 0.00, Li 0.41, Cr 0.20, Cu 0.00, O 0.75

Wall time and hardware
Rough PBE steps, only to start the orbitals (for the charges), in VASP at 600 eV, 44 atoms of S38 (P1), 10 k-points, 200 bands: 497 s on 16 CPU cores (AMD EPYC)
r²SCAN+rVV10, self-consistent (for the charges), in VASP at 600 eV, 44 atoms of S38 (P1), 10 k-points, 200 bands: 1514 s on 16 CPU cores (AMD EPYC)
r²SCAN+rVV10, ELF of converged orbitals (for the charges), in VASP at 600 eV, 44 atoms of S38 (P1), 10 k-points, 200 bands: 12 s on 16 CPU cores (AMD EPYC)
Rough PBE steps, only to start the orbitals (for the charges' error bars), in VASP at 500 eV, 44 atoms of S38 (P1), 4 k-points, 198 bands: 133 s on 16 CPU cores (AMD EPYC)
r²SCAN, self-consistent (for the charges' error bars), in VASP at 500 eV, 44 atoms of S38 (P1), 4 k-points, 198 bands: 317 s on 16 CPU cores (AMD EPYC)
HSE06, self-consistent from converged r²SCAN orbitals (for the charges' error bars), in VASP at 500 eV, 44 atoms of S38 (P1), 4 k-points, 188 bands: 1760 s on 16 CPU cores (AMD EPYC)
Bader basins in critic2, 44 atoms of S38 (P1), grid 120×144×192: 14.4 s with 16 CPU threads (AMD EPYC)
Hirshfeld charges in critic2, 44 atoms of S38 (P1), grid 120×144×192: 37.2 s with 16 CPU threads (AMD EPYC)
